# A molecule's splitting by DFT for S45: Nb5Ag3Cl28

Its self-consistent runs, the preliminary ones and those for corrections included. Energies and band edges depend on the cutoff and k-points, and different programs and functionals share no zero. A gap that is reported also takes in k-points off these meshes
| Program | Functional | Cutoff (eV) | Cell | Å³/atom | k-points | Energy (eV) | Band edges on its mesh (eV) | Pressure (GPa) | Largest force (eV/Å) |
| --- | --- | --- | --- | --- | --- | --- | --- | --- | --- |
| Our DFT code | r2scan | 500 | Ag3Nb5Cl28 | 25.876 | 7 | −76017.48769 | 3.1480 4.6253 | 0.748 | 0.0409 |
| Our DFT code | r2scan | 500 | Ag3Nb5Cl28 | 25.876 | 7 | −76017.48921 | 3.1435 4.6269 | 0.835 | 0.0013 |
| Our DFT code | r2scan | 500 | Ag3Nb5Cl28 | 25.876 | 22 | −76017.48956 | 3.1491 4.6311 | 0.834 | 0.0011 |
| Our DFT code | r2scan | 500 | Cl28Nb5Ag3 | 50.419 | 4 | −76016.97106 | −1.9430 −0.3438 | 0.184 | 0.0061 |
| Our DFT code | r2scan | 500 | O1H2 | 650.000 | 1 | −600.36901 | −7.5530 −0.3188 | −0.000 | 0.0027 |
| Our DFT code | r2scan | 500 | Cl28Nb5Ag3O1H2 | 46.541 | 4 | −76617.28619 | −1.7222 −0.1266 | 0.112 | 0.2972 |
| Our DFT code | r2scan | 500 | Cl28Nb5Ag3 | 50.419 | 4 | −76016.97106 | −1.9430 −0.3438 | 0.184 | 0.0060 |
| Our DFT code | r2scan | 500 | Cl28Nb5Ag3O1H2 | 46.541 | 4 | −76617.20889 | −1.7093 −0.1112 | 0.182 | 0.2830 |
| Our DFT code | r2scan | 500 | Cl28Nb5Ag3O1H2 | 46.541 | 4 | −76617.29323 | −1.7470 −0.1524 | 0.094 | 0.1609 |
| Our DFT code | r2scan | 500 | Cl28Nb5Ag3O1H2 | 46.541 | 4 | −76617.29506 | −1.7356 −0.1410 | 0.112 | 0.0779 |
| Our DFT code | r2scan | 500 | Cl28Nb5Ag3O1H2 | 46.541 | 4 | −76617.29577 | −1.7371 −0.1425 | 0.110 | 0.0510 |
| Our DFT code | r2scan | 500 | Cl28Nb5Ag3O1H2 | 46.541 | 4 | −76617.30847 | −1.6921 −0.0968 | 0.187 | 0.6487 |
| Our DFT code | r2scan | 500 | Cl28Nb5Ag3O1H2 | 46.541 | 4 | −76617.38123 | −1.6514 −0.0550 | 0.135 | 0.2805 |
| Our DFT code | r2scan | 500 | Cl28Nb5Ag3O1H2 | 46.541 | 4 | −76617.40871 | −1.6202 −0.0235 | 0.150 | 0.2718 |
| Our DFT code | r2scan | 500 | Cl28Nb5Ag3O1H2 | 46.541 | 4 | −76617.41736 | −1.6268 −0.0295 | 0.153 | 0.2740 |
| Our DFT code | r2scan | 500 | Cl28Nb5Ag3O1H2 | 46.541 | 4 | −76617.41706 | −1.6316 −0.0339 | 0.157 | 0.2978 |
| Our DFT code | r2scan | 500 | Cl28Nb5Ag3O1H2 | 46.541 | 4 | −76617.41504 | −1.6335 −0.0354 | 0.168 | 0.2294 |
| Our DFT code | r2scan | 500 | Cl28Nb5Ag3O1H2 | 46.541 | 4 | −76617.42057 | −1.9160 −0.3169 | 0.172 | 0.2703 |
| Our DFT code | r2scan | 500 | Cl28Nb5Ag3O1H2 | 46.541 | 4 | −76617.45031 | −1.9145 −0.3165 | 0.163 | 0.1246 |
| Our DFT code | r2scan | 500 | Cl28Nb5Ag3O1H2 | 46.541 | 4 | −76617.49921 | −1.8212 −0.2244 | 0.157 | 0.1475 |
| Our DFT code | r2scan | 500 | Cl28Nb5Ag3O1H2 | 46.541 | 4 | −76617.59971 | −1.6818 −0.0853 | 0.120 | 0.2170 |
| Our DFT code | r2scan | 500 | Cl28Nb5Ag3O1H2 | 46.541 | 4 | −76617.82798 | −1.5736 0.0227 | 0.128 | 0.2548 |
| Our DFT code | r2scan | 500 | Cl28Nb5Ag3O1H2 | 46.541 | 4 | −76617.95482 | −1.5395 0.0574 | 0.117 | 0.3661 |
| Our DFT code | r2scan | 500 | Cl28Nb5Ag3O1H2 | 46.541 | 4 | −76618.00300 | −1.5503 0.0457 | 0.125 | 0.3629 |
| Our DFT code | r2scan | 500 | Cl28Nb5Ag3O1H2 | 46.541 | 4 | −76618.02888 | −1.5610 0.0348 | 0.170 | 0.1998 |
| Our DFT code | r2scan | 500 | Cl28Nb5Ag3O1H2 | 46.541 | 4 | −76618.05432 | −1.5671 0.0280 | 0.127 | 0.5420 |
| Our DFT code | r2scan | 500 | Cl28Nb5Ag3O1H2 | 46.541 | 4 | −76618.08494 | −1.6009 −0.0059 | 0.128 | 0.3348 |
| Our DFT code | r2scan | 500 | Cl28Nb5Ag3O1H2 | 46.541 | 4 | −76618.12115 | −1.6097 −0.0150 | 0.148 | 0.2326 |
| Our DFT code | r2scan | 500 | Cl28Nb5Ag3O1H2 | 46.541 | 4 | −76618.15676 | −1.6316 −0.0368 | 0.148 | 0.2373 |
| Our DFT code | r2scan | 500 | Cl28Nb5Ag3O1H2 | 46.541 | 4 | −76618.17064 | −1.6428 −0.0479 | 0.160 | 0.2436 |
| Our DFT code | r2scan | 500 | Cl28Nb5Ag3O1H2 | 46.541 | 4 | −76618.17451 | −1.6492 −0.0547 | 0.159 | 0.1573 |
| Our DFT code | r2scan | 500 | Cl28Nb5Ag3O1H2 | 46.541 | 4 | −76618.20889 | −1.7189 −0.1192 | 0.158 | 0.1404 |
| Our DFT code | r2scan | 500 | Cl28Nb5Ag3O1H2 | 46.541 | 4 | −76618.17377 | −1.6473 −0.0527 | 0.160 | 0.1654 |
| Our DFT code | r2scan | 500 | Cl28Nb5Ag3O1H2 | 46.541 | 4 | −76618.21529 | −1.7112 −0.1127 | 0.145 | 0.0367 |
| Our DFT code | r2scan | 500 | Cl28Nb5Ag3O1H2 | 46.541 | 4 | −76618.18252 | −1.6525 −0.0588 | 0.147 | 0.0368 |
| Our DFT code | r2scan | 500 | Cl28Nb5Ag3O1H2 | 46.541 | 4 | −76617.43312 | −1.6006 −0.0028 | 0.174 | 0.1037 |
| Our DFT code | r2scan | 500 | Cl28Nb5Ag3O1H2 | 46.541 | 8 | −76617.29856 | −1.7619 −0.1714 | 0.109 | 0.0509 |
| Our DFT code | r2scan | 500 | Cl28Nb5Ag3 | 50.419 | 8 | −76016.97374 | −1.9675 −0.3727 | 0.183 | 0.0063 |
| Our DFT code | r2scan | 500 | Cl28Nb5Ag3 | 50.419 | 4 | −76016.97096 | −1.9439 −0.3449 | 0.184 | 0.0150 |
| Our DFT code | r2scan | 500 | Cl28Nb5Ag3O1H2 | 46.541 | 8 | −76618.21801 | −1.7340 −0.1413 | 0.144 | 0.0355 |
| Our DFT code | r2scan | 500 | Cl28Nb5Ag3 | 50.419 | 4 | −76016.97107 | −1.9444 −0.3454 | 0.184 | 0.0060 |
| Our DFT code | r2scan | 500 | Cl28Nb5Ag3O1H2 | 46.541 | 8 | −76617.43572 | −1.6242 −0.0315 | 0.173 | 0.1031 |
